# Thermal conductivity of the lattice: Ge2Bi3Sb3F32, polymorph F3

The nominal charges in Ge2Bi3Sb3F32 are Ge +4, Bi +3, Sb +5 and F -1.

Thermal conductivity of the lattice of polymorph F3, from three-phonon and isotope scattering in the learned potential (phono3py, relaxation times, with the terms between branches)
Polymorph F3's values are those of ordering F3-1 (P1, 40 atoms) alone. It stands for 100% of the weight at 300 K, which is its own and that of any other orderings that weren't calculated and are assigned to it. It is periodic, so disorder among the sites isn't included.
| T (K) | Mean over directions (W/(m K)) | Share from coherence between branches |
| --- | --- | --- |
| 100 | 0.696 | 18% |
| 200 | 0.541 | 46% |
| 300 | 0.531 | 61% |
| 600 | 0.560 | 80% |
| 900 | 0.594 | 87% |

At 300 K, in W/(m K)
| Mean | Error bar | Along a | Along b | Along c | Mean with 30 nm grains |
| --- | --- | --- | --- | --- | --- |
| 0.53 | ±0.18 | 0.582 | 0.517 | 0.524 | 0.493 |

Sources of the error bar of F3, added in quadrature
| Source | Arithmetic | Change (W/(m K)) |
| --- | --- | --- |
| Mesh, carried on to an endless one | (0.531 − 0.468)/(∛(120/48) − 1) | 0.176 |
| Range of the constants | 0.475 − 0.468 | 0.007 |

Diffusivity κ/C and effusivity √(κC) of F3, from the mean conductivity and the harmonic heat capacity
| T (K) | κ (W/(m K)) | C (MJ/(m³ K)) | Diffusivity (mm²/s) | Effusivity (W √s/(m² K)) |
| --- | --- | --- | --- | --- |
| 100 | 0.696 | 1.17 | 0.593 | 900 |
| 300 | 0.531 | 2.27 | 0.234 | 1100 |
| 600 | 0.560 | 2.63 | 0.213 | 1210 |

The modes of F3 at 300 K, with medians weighted by the heat carried as particles
| Median frequency (THz) | Speed (km/s) | Lifetime (ps) | Mean free path (nm) |
| --- | --- | --- | --- |
| 0.7 | 1.75 | 3.1 | 6.9 |

Anharmonicity of F3
| T (K) | Width ÷ frequency, capped at 100%, mean by heat capacity | Heat capacity in overdamped modes | Anharmonic share of the rms force |
| --- | --- | --- | --- |
| 100 | 1.9% | 0.0% | 21% |
| 300 | 4.8% | 0.0% | 34% |
| 600 | 9.1% | 0.0% | 48% |

Limits and warnings
The bar is the mean's alone, and covers the mesh and the range of the third-order constants, but those constants weren't tested against DFT for F3. It doesn't cover the harmonic supercell's size, four-phonon scattering, the shift of frequencies with temperature or defects, which may matter more.
The formula for the coherence counts beating within one layer, chain or molecular unit as flow, even where no force joins that unit to the next. So it can overstate the conductivity across weak bonds, and with it the mean, which the bar doesn't cover.
In F3 a coarser mesh changes the value at 300 K by −12%, so it isn't converged to better than that.
With the force constants interpolated between the supercell's own wave vectors, F3 has imaginary modes down to 0.54i THz, which are left out of any sum that meets them. At q = (0, 1/2, 0) in the conventional cell's reciprocal axes, interpolation gives 0.54i THz, and a supercell that holds that wave vector gives 0.53 THz. So that mode is an artefact of the interpolation. False softness tends to overstate the atoms' thermal motion, and makes other values that hang on the lowest modes less sure.
In F3 48% of the rms force at 600 K isn't harmonic, so its values at that temperature and above are rough.
No separate long-range electric term is added to the phonons, so the splitting of longitudinal from transverse optical modes is missing at Γ and rough near it.
The values are for a perfect crystal, and assume that the phase survives at each temperature.

Wall time and hardware
The test of anharmonicity, the third-order constants and phono3py's three runs, in the learned potential, for F3 (40 atoms in the cell): 1,233 s on one H100 and 20 CPU cores, both shared with up to five other calculations.


